# Thermal expansion and heat capacity: NaTi3Al3Br4Cl18, polymorph F3

The nominal charges in NaTi3Al3Br4Cl18 are Na +1, Ti +4, Al +3, Br -1 and Cl -1.

The phonons here are calculated in the learned interatomic potential that was used for the structure search.

Polymorph F3 is an ensemble of orderings. The values are for ordering F3-315 (P1, 58 atoms), ordering F3-168 (P1, 58 atoms), ordering F3-652 (P1, 58 atoms) and ordering F3-751 (P1, 58 atoms), which stand for 44%, 21%, 14% and 13% of its weight at 300 K, each for itself and for any uncalculated orderings that are assigned to it. Its values are their averages with those weights, scaled to add up to one, at every temperature, and a spread is their weighted standard deviation. Each is a periodic ordering, so disorder within a crystal isn't included.

## Ordering F3-315

The ordering (P1, 58 atoms) was taken from DFT and relaxed again in the learned potential, since phonons need a structure at rest in the forces that are used. Its volume went from 30.215 to 30.154 Å³ per atom, a change of −0.2%, and the furthest that an atom moved within the cell was 0.222 Å. The conventional cell is then a = 9.336, b = 13.368 and c = 15.590 Å, with α = 69.0°, β = 74.4° and γ = 83.0°.

The force constants come from moving each of the 58 atoms of the primitive cell by ±0.02 Å along three axes, in a supercell of 1392 atoms whose shortest repeat is 37.5 Å. On a mesh of 8×6×6 wave vectors, which avoids Γ, the frequencies reach 18.24 THz and average 5.65 THz. As interpolated, the lowest is imaginary, at 0.07i THz, and the 0.05% of the modes that are imaginary or under 0.1 THz are left out of every sum.

The softest interpolated modes were calculated again in supercells that hold their wave vectors, which are given in the conventional cell's reciprocal axes.

| q | Atoms in the supercell | Lowest mode as interpolated (THz) | Calculated directly (THz) |
| --- | --- | --- | --- |
| (−1/9, −1/9, −1/9) | 522 | 0.08i | 0.14 |
| (1/6, 0, 0) | 348 | 0.11i | 0.16 |

## Ordering F3-168

The ordering (P1, 58 atoms) was taken from DFT and relaxed again in the learned potential, since phonons need a structure at rest in the forces that are used. Its volume went from 30.149 to 30.109 Å³ per atom, a change of −0.1%, and the furthest that an atom moved within the cell was 0.229 Å. The conventional cell is then a = 9.387, b = 13.303 and c = 15.528 Å, with α = 69.7°, β = 73.9° and γ = 82.6°.

The force constants come from moving each of the 58 atoms of the primitive cell by ±0.02 Å along three axes, in a supercell of 1392 atoms whose shortest repeat is 37.3 Å. On a mesh of 8×6×6 wave vectors, which avoids Γ, the frequencies reach 18.25 THz and average 5.65 THz. As interpolated, the lowest is imaginary, at 0.06i THz, and the 0.02% of the modes that are imaginary or under 0.1 THz are left out of every sum.

The softest interpolated modes were calculated again in supercells that hold their wave vectors, which are given in the conventional cell's reciprocal axes.

| q | Atoms in the supercell | Lowest mode as interpolated (THz) | Calculated directly (THz) |
| --- | --- | --- | --- |
| (−3/17, 1/17, 1/17) | 986 | 0.10i | 0.20 |
| (1/8, −1/8, 0) | 464 | 0.13i | 0.15 |

## Ordering F3-652

The ordering (P1, 58 atoms) was taken from DFT and relaxed again in the learned potential, since phonons need a structure at rest in the forces that are used. Its volume went from 30.232 to 30.194 Å³ per atom, a change of −0.1%, and the furthest that an atom moved within the cell was 0.202 Å. The conventional cell is then a = 9.438, b = 13.190 and c = 15.578 Å, with α = 70.0°, β = 74.2° and γ = 82.3°.

The force constants come from moving each of the 58 atoms of the primitive cell by ±0.02 Å along three axes, in a supercell of 1392 atoms whose shortest repeat is 37.2 Å. On a mesh of 8×6×6 wave vectors, which avoids Γ, the frequencies reach 18.23 THz and average 5.64 THz. As interpolated, the lowest is imaginary, at 0.07i THz, and the 0.02% of the modes that are imaginary or under 0.1 THz are left out of every sum.

The softest interpolated modes were calculated again in supercells that hold their wave vectors, which are given in the conventional cell's reciprocal axes.

| q | Atoms in the supercell | Lowest mode as interpolated (THz) | Calculated directly (THz) |
| --- | --- | --- | --- |
| (−3/17, −1/17, −1/17) | 986 | 0.09i | 0.14 |
| (1/4, 1/8, 0) | 464 | 0.09i | 0.21 |

## Ordering F3-751

The ordering (P1, 58 atoms) was taken from DFT and relaxed again in the learned potential, since phonons need a structure at rest in the forces that are used. Its volume went from 30.272 to 30.289 Å³ per atom, a change of 0.1%, and the furthest that an atom moved within the cell was 0.730 Å. The conventional cell is then a = 9.379, b = 13.374 and c = 15.571 Å, with α = 70.2°, β = 73.1° and γ = 82.1°.

The force constants come from moving each of the 58 atoms of the primitive cell by ±0.02 Å along three axes, in a supercell of 1334 atoms whose shortest repeat is 36.2 Å. On a mesh of 8×6×6 wave vectors, which avoids Γ, the frequencies reach 18.22 THz and average 5.64 THz. As interpolated, the lowest is imaginary, at 0.28i THz, and the 0.12% of the modes that are imaginary or under 0.1 THz are left out of every sum.

The softest interpolated modes were calculated again in supercells that hold their wave vectors, which are given in the conventional cell's reciprocal axes.

| q | Atoms in the supercell | Lowest mode as interpolated (THz) | Calculated directly (THz) |
| --- | --- | --- | --- |
| (0, 0, 1/3) | 174 | 0.30i | 0.10i |
| (0, 0, 1/2) | 116 | 0.34i | 0.13i |

The harmonic modes give the following.

| T (K) | Heat capacity at a fixed cell (J/(K mol of atoms)) | Vibrational entropy (J/(K mol of atoms)) |
| --- | --- | --- |
| 50 | 10.87 | 9.58 |
| 100 | 15.93 | 18.92 |
| 150 | 18.63 | 25.93 |
| 200 | 20.42 | 31.55 |
| 250 | 21.62 | 36.25 |
| 300 | 22.43 | 40.27 |
| 350 | 22.99 | 43.77 |
| 400 | 23.39 | 46.87 |
| 450 | 23.68 | 49.64 |
| 500 | 23.90 | 52.14 |
| 600 | 24.20 | 56.53 |
| 700 | 24.38 | 60.28 |
| 800 | 24.51 | 63.54 |
| 900 | 24.59 | 66.43 |
| 1000 | 24.66 | 69.03 |

As a test, six supercells were drawn from the harmonic phonons' own distribution of displacements, with zero-point motion. This is the rms force that the harmonic constants miss in them, as a share of the whole, at the first of 100, 300 and 600 K where it passes 40%. The test's supercell is smaller than the phonons', and has harmonic constants of its own. A large share need not shift an element's mean frequency much.

| T (K) | All atoms of ordering F3-315 | Na | Al | Ti | Cl | Br |
| --- | --- | --- | --- | --- | --- | --- |
| 300 | 49% | 53% | 32% | 36% | 55% | 67% |

| T (K) | All atoms of ordering F3-168 | Na | Al | Ti | Cl | Br |
| --- | --- | --- | --- | --- | --- | --- |
| 300 | 52% | 54% | 32% | 38% | 59% | 71% |

| T (K) | All atoms of ordering F3-652 | Na | Al | Ti | Cl | Br |
| --- | --- | --- | --- | --- | --- | --- |
| 300 | 51% | 55% | 33% | 40% | 58% | 62% |

| T (K) | All atoms of ordering F3-751 | Na | Al | Ti | Cl | Br |
| --- | --- | --- | --- | --- | --- | --- |
| 300 | 54% | 55% | 35% | 42% | 60% | 67% |

Ordering F3-315's thermal expansion couldn't be calculated. To first order, warming to 300 K would strain it by 1.8% in the mean and 3.8% along one direction, and that theory is used only up to 1.7% and 3%. On the 8×6×6 mesh that gives the expansion, which can miss softer modes between its points, its lowest interpolated branch reaches 0.07i THz, and so soft a branch can make the strains from warming far too large. Ordering F3-168's thermal expansion couldn't be calculated. To first order, warming to 300 K would strain it by 1.8% in the mean and 3.0% along one direction, and that theory is used only up to 1.7% and 3%. On the 8×6×6 mesh that gives the expansion, which can miss softer modes between its points, its lowest interpolated branch reaches 0.06i THz, and so soft a branch can make the strains from warming far too large. Ordering F3-652's thermal expansion couldn't be calculated. To first order, warming to 300 K would strain it by 1.9% in the mean and 2.6% along one direction, and that theory is used only up to 1.7% and 3%. On the 8×6×6 mesh that gives the expansion, which can miss softer modes between its points, its lowest interpolated branch reaches 0.07i THz, and so soft a branch can make the strains from warming far too large. Ordering F3-751's thermal expansion couldn't be calculated. To first order, warming to 300 K would strain it by 1.9% in the mean and 4.1% along one direction, and that theory is used only up to 1.7% and 3%. On the 8×6×6 mesh that gives the expansion, which can miss softer modes between its points, its lowest interpolated branch reaches 0.28i THz, and so soft a branch can make the strains from warming far too large. With the force constants interpolated between the supercell's own wave vectors, ordering F3-315 has imaginary modes down to 0.11i THz, which are left out of any sum that meets them. At q = (1/6, 0, 0) in the conventional cell's reciprocal axes, interpolation gives 0.11i THz, and a supercell that holds that wave vector gives 0.16 THz. So that mode is an artefact of the interpolation. With the force constants interpolated between the supercell's own wave vectors, ordering F3-168 has imaginary modes down to 0.13i THz, which are left out of any sum that meets them. At q = (1/8, −1/8, 0) in the conventional cell's reciprocal axes, interpolation gives 0.13i THz, and a supercell that holds that wave vector gives 0.15 THz. So that mode is an artefact of the interpolation. With the force constants interpolated between the supercell's own wave vectors, ordering F3-652 has imaginary modes down to 0.09i THz, which are left out of any sum that meets them. At q = (1/4, 1/8, 0) in the conventional cell's reciprocal axes, interpolation gives 0.09i THz, and a supercell that holds that wave vector gives 0.21 THz. So that mode is an artefact of the interpolation. For these phonons DFT's structure of ordering F3-751 was relaxed afresh in the learned potential, which changed it by 0.1% in volume and up to 0.73 Å in an atom's place. The phonons are those of the result, which can differ from the search's structure too. With the force constants interpolated between the supercell's own wave vectors, ordering F3-751 has imaginary modes down to 0.34i THz, which are left out of any sum that meets them. At q = (0, 0, 1/2) in the conventional cell's reciprocal axes, interpolation gives 0.34i THz, and a supercell that holds that wave vector gives 0.13i THz. So the potential has a weak instability there, and values that hang on the lowest modes are unsure. In ordering F3-315 49% of the rms force at 300 K isn't harmonic, so its values at that temperature and above are rough. In ordering F3-168 52% of the rms force at 300 K isn't harmonic, so its values at that temperature and above are rough. In ordering F3-652 51% of the rms force at 300 K isn't harmonic, so its values at that temperature and above are rough. In ordering F3-751 54% of the rms force at 300 K isn't harmonic, so its values at that temperature and above are rough. No separate long-range electric term is added to the phonons, so the splitting of longitudinal from transverse optical modes is missing at Γ and rough near it. Values above room temperature assume that the phase survives.
